# Phonons of GaAgBr4 in DFT: AlCrGaAgBr8O

Calculated with VASP (r²SCAN+rVV10) and phonopy.

## The displacements

| Run | Atom | Displacement (Å) | Energy above the undisplaced cell (meV) | Restoring force over displacement (eV/Å²) | Electronic steps |
| --- | --- | --- | --- | --- | --- |
| 1 | Ga 1 | 0.0085 0.0085 0.0160 | 2.28 | 11.084 | 28 |
| 2 | Br 9 | 0.0200 0.0000 0.0000 | 0.90 | 4.630 | 21 |
| 3 | Br 9 | 0.0000 0.0200 0.0000 | 1.24 | 5.899 | 33 |
| 4 | Br 9 | 0.0085 0.0085 0.0160 | 0.32 | 1.498 | 30 |
| 5 | Ag 41 | 0.0085 0.0085 0.0160 | 0.58 | 2.616 | 33 |
| 6 | Ga 1 | −0.0085 −0.0085 −0.0160 | 2.35 | 11.648 | 26 |
| 7 | Br 9 | −0.0200 0.0000 0.0000 | 1.02 | 4.648 | 30 |
| 8 | Br 9 | 0.0000 −0.0200 0.0000 | 1.24 | 6.045 | 24 |
| 9 | Br 9 | −0.0085 −0.0085 −0.0160 | 0.33 | 1.471 | 35 |
| 10 | Ag 41 | −0.0085 −0.0085 −0.0160 | 0.60 | 2.814 | 27 |

## The run that the report quotes

```
DAV:  20    -0.692615748107E+03   -0.10915E-04   -0.10343E-05   536   0.143E-02    0.357E-02
DAV:  21    -0.692615733593E+03    0.14515E-04   -0.36279E-06   504   0.816E-03    0.265E-02
DAV:  22    -0.692615711999E+03    0.21594E-04   -0.17897E-06   456   0.755E-03    0.147E-02
DAV:  23    -0.692615690387E+03    0.21612E-04   -0.24521E-06   464   0.666E-03    0.419E-03
DAV:  24    -0.692615683723E+03    0.66638E-05   -0.16812E-06   408   0.553E-03    0.614E-03
DAV:  25    -0.692615677857E+03    0.58661E-05   -0.87536E-07   416   0.606E-03    0.917E-03
DAV:  26    -0.692615677425E+03    0.43224E-06   -0.57172E-07   400   0.362E-03
   1 F= -.69261568E+03 E0= -.69261568E+03  d E =-.602291E-12
```

```
  FREE ENERGIE OF THE ION-ELECTRON SYSTEM (eV)
  ---------------------------------------------------
  free  energy   TOTEN  =      -692.61567742 eV

  energy  without entropy=     -692.61567742  energy(sigma->0) =     -692.61567742
 POSITION                                       TOTAL-FORCE (eV/Angst)
 -----------------------------------------------------------------------------------
      2.93591      5.88032      2.75457         0.093312      0.117211      0.179538
      8.83323      5.88882      2.77055        -0.003297      0.000470      0.003107
      2.94441     11.77764      2.77055         0.001452     -0.002089      0.001607
      8.83323     11.77764      2.77055        -0.000375     -0.000264      0.003108
      5.88882     14.72204      8.31166        -0.002264      0.003181     -0.004476
     11.77764     14.72204      8.31166         0.002834      0.002649     -0.001524
      5.88882      8.83323      8.31166        -0.001130     -0.002890     -0.006617
     11.77764      8.83323      8.31166         0.001719     -0.002351     -0.003649
      4.22330      1.47464      1.46686         0.001300      0.000158      0.000563
     10.11211      1.47464      1.46686         0.001778      0.000135     -0.000192
      4.22330      7.36346      1.46686        -0.007754     -0.011799     -0.000287
     10.11211      7.36346      1.46686         0.004434     -0.001160     -0.001077
      1.66552      4.41418      1.46686        -0.079995     -0.100699     -0.082185
      7.55434      4.41418      1.46686        -0.000576      0.000757      0.000595
      1.66552     10.30299      1.46686        -0.001505      0.001366      0.000736
      7.55434     10.30299      1.46686        -0.001162      0.000735      0.000676
     13.25228     13.44316      9.61535        -0.000211     -0.001812     -0.000794
      7.36346     13.44316      9.61535         0.001616     -0.004220      0.001978
     13.25228      7.55434      9.61535        -0.000848     -0.000918     -0.000703
      7.36346      7.55434      9.61535         0.000333     -0.000752      0.000599
      4.22330      4.41418      4.07424        -0.031909      0.034246     -0.038272
     10.11211      4.41418      4.07424         0.000917     -0.000440     -0.002190
      4.22330     10.30299      4.07424         0.000520      0.001527     -0.001898
     10.11211     10.30299      4.07424         0.001082      0.001005     -0.001907
     16.19181     16.00093      9.61535         0.000988      0.001004     -0.000637
     10.30299     16.00093      9.61535         0.000167      0.001540     -0.000670
     16.19181     10.11211      9.61535         0.001280      0.003567      0.002910
     10.30299     10.11211      9.61535        -0.000458      0.002610     -0.000388
     13.44316     13.25228      4.07424        -0.001548      0.000225     -0.001303
      7.55434     13.25228      4.07424        -0.000891     -0.000899     -0.002025
     13.44316      7.36346      4.07424         0.030625     -0.051650     -0.045045
      7.55434      7.36346      4.07424         0.001029     -0.001013     -0.002697
     13.25228      4.22330      7.00797        -0.002041     -0.000461      0.002303
      7.36346      4.22330      7.00797        -0.000904     -0.000151      0.003050
     13.25228     10.11211      7.00797        -0.001208      0.001312      0.001944
      7.36346     10.11211      7.00797        -0.000591      0.001232      0.002116
      4.41418     13.44316      7.00797         0.001473     -0.001274      0.002480
     10.30299     13.44316      7.00797         0.000060     -0.001721      0.000990
      4.41418      7.55434      7.00797         0.002508      0.001461      0.003718
     10.30299      7.55434      7.00797         0.000097      0.000348      0.003528
      5.88882      5.88882      0.00000         0.000107      0.001460      0.000494
      0.00000      5.88882      0.00000        -0.010162      0.007901     -0.008663
      5.88882      0.00000      0.00000         0.000105     -0.000373     -0.000607
      0.00000      0.00000      0.00000        -0.000066     -0.001233      0.000290
      5.88882      5.88882      5.54111        -0.005098     -0.002025     -0.004580
     11.77764      5.88882      5.54111         0.005238      0.004352     -0.003598
      5.88882     11.77764      5.54111        -0.000586      0.000289     -0.000528
     11.77764     11.77764      5.54111        -0.000396     -0.000547      0.000182
 -----------------------------------------------------------------------------------
    total drift:                                0.003156      0.002483     -0.000880
```

## Frequencies at the wave vectors that the supercell holds, in THz

(0.000, 0.500, 0.500): 0.23i 0.49 0.59 0.59 0.76 0.87 0.90 0.92 1.02 1.21 1.31 1.53 1.67 1.68 1.75 1.88 2.64 2.75 2.75 2.80 3.69 3.90 3.98 4.00 4.02 4.48 4.49 4.80 6.06 6.09 7.67 7.67 7.76 8.17 8.49 8.66

(0.500, 0.500, 0.000): 0.59 0.64 0.64 0.71 0.72 0.83 0.91 0.91 0.98 1.11 1.32 1.34 1.34 1.64 1.64 1.80 2.62 2.81 2.84 2.84 3.74 3.94 3.97 3.97 4.23 4.23 4.53 4.72 6.08 6.08 7.76 7.83 7.83 7.95 8.49 8.68

Further known sources of error: the phonons' missing dipole–dipole term.
